# A search for the voltage window for S1: Al5N3P2O12

Its self-consistent runs, the preliminary ones and those for corrections included. Energies and band edges depend on the cutoff and k-points, and different programs and functionals share no zero
| Program | Functional | Cutoff (eV) | Cell | Å³/atom | k-points | Energy (eV) | Pressure (GPa) | Largest force (eV/Å) |
| --- | --- | --- | --- | --- | --- | --- | --- | --- |
| VASP | r2scan+rvv10 (spin) | 500 | N4 | 22.291 | 15 | −36.05273 |  | 0.8849 |
| VASP | r2scan+rvv10 | 600 | N4 | 20.298 | 9 | −36.10098 | 0.019 | 0.0264 |
| VASP | r2scan+rvv10 | 600 | N4 | 20.013 | 9 | −36.10137 | 0.050 | 0.0315 |
| VASP | r2scan+rvv10 | 600 | N4 | 20.013 | 39 | −36.10162 | −0.013 | 0.0309 |
| VASP | r2scan+rvv10 (spin) | 500 | Al4O6 | 8.514 | 13 | −95.09788 |  | 0.0294 |
| VASP | r2scan+rvv10 | 600 | Al4O6 | 8.441 | 10 | −95.10422 | 0.030 | 0.0027 |
| VASP | r2scan+rvv10 | 600 | Al4O6 | 8.441 | 32 | −95.10554 | 0.064 | 0.0028 |
| VASP | r2scan+rvv10 (spin) | 500 | P6N10 | 12.344 | 12 | −150.25717 |  | 0.0940 |
| VASP | r2scan+rvv10 | 600 | P6N10 | 12.199 | 10 | −150.32296 | −0.011 | 0.0269 |
| VASP | r2scan+rvv10 | 600 | P6N10 | 12.199 | 39 | −150.32300 | −0.020 | 0.0254 |
| VASP | r2scan+rvv10 (spin) | 500 | Al6P6O24 | 13.251 | 6 | −335.39724 |  | 0.1017 |
| VASP | r2scan+rvv10 | 600 | Al6P6O24 | 12.320 | 6 | −335.66631 | −0.069 | 0.0265 |
| VASP | r2scan+rvv10 | 600 | Al6P6O24 | 12.320 | 18 | −335.66631 | −0.081 | 0.0267 |
| VASP | r2scan+rvv10 (spin) | 500 | Al3P3O12 | 13.005 | 7 | −167.78869 |  | 0.0432 |
| VASP | r2scan+rvv10 | 600 | Al3P3O12 | 12.498 | 7 | −167.84799 | 0.056 | 0.0208 |
| VASP | r2scan+rvv10 | 600 | Al3P3O12 | 12.498 | 17 | −167.84807 | 0.032 | 0.0203 |
| VASP | r2scan+rvv10 (spin) | 500 | Li2P2N4 | 9.273 | 12 | −69.85315 |  | 0.0528 |
| VASP | r2scan+rvv10 | 600 | Li2P2N4 | 9.214 | 12 | −69.88402 | 0.071 | 0.0007 |
| VASP | r2scan+rvv10 | 600 | Li2P2N4 | 9.214 | 34 | −69.88415 | 0.070 | 0.0003 |
| VASP | r2scan+rvv10 (spin) | 500 | Li4P2N2O4 | 9.482 | 14 | −100.05167 |  | 0.0958 |
| VASP | r2scan+rvv10 | 600 | Li4P2N2O4 | 9.417 | 12 | −100.09419 | 0.060 | 0.0145 |
| VASP | r2scan+rvv10 | 600 | Li4P2N2O4 | 9.417 | 47 | −100.09422 | 0.054 | 0.0142 |
| VASP | r2scan+rvv10 (spin) | 500 | P2Al1O7Li1 | 9.761 | 17 | −98.98479 |  | 0.0614 |
| VASP | r2scan+rvv10 | 600 | P2Al1O7Li1 | 9.649 | 14 | −99.01661 | 0.007 | 0.0093 |
| VASP | r2scan+rvv10 | 600 | P2Al1O7Li1 | 9.649 | 64 | −99.01658 | 0.007 | 0.0094 |
